# Excerpts of the magnetic runs: YMnCNO3 (part 2 of 3)

These runs are our DFT code's, and start from VASP's structure. Unless another functional is named they are based on r²SCAN, with a Hubbard U where the polymorph has one.

The nominal charges in YMnCNO3 are Y +3, Mn +2, C +4, N -3 and O -2.



Our DFT code, high-frequency dielectric tensor by linear response in HSE06, polymorph F1, and the hybrid's share of exact exchange
  3.301    0.063    0.017
  0.063    3.336   -0.011
  0.017   -0.011    4.058
3 / trace = 3 / 10.694 = 0.281
Our DFT code warned that the k-mesh looks too coarse for this response.

On the structure relaxed in r2SCAN+EpsX+D4, polymorph F1 (28 atoms, P1, 12.145 Å³ an atom). The gaps are between the points of a coarse k-mesh, and so are upper limits
method and order                E (eV)        gap (eV)  net moment (μB)  moments (μB)
r2SCAN+EpsX+D4, lowest order    -40440.28899  5.619     0.0              Mn +4.12,-4.07,-4.12,+4.07
r2SCAN+EpsX+D4, parallel spins  -40440.16046  5.198     20.0             O |m| 0.00 to 0.15 Mn +4.12,+4.08,+4.12,+4.08
HSE06+D4, lowest order          -40372.33628  4.178     0.0              Mn +4.06,-4.00,-4.06,+4.00

The lowest order's own cell after that relaxation, and its moments over 0.3 μB, polymorph F1
a =   7.0109  -0.0053   0.0037  (Å; length 7.011)
b =   1.7848  -6.7819   0.0060  (Å; length 7.013)
c =  -1.5275  -2.5970  -7.1524  (Å; length 7.761)
element  fractional position   moment (μB)
Mn       0.4826 0.7317 0.2095  +4.12
Mn       0.6438 0.6072 0.8928  -4.07
Mn       0.9826 0.7317 0.2095  -4.12
Mn       0.1438 0.6072 0.8928  +4.07

Starting structure, polymorph F2 (state F2-1), as r²SCAN+rVV10 relaxed it
atoms  volume (Å³ an atom)
42     11.941

Our DFT code, linear response in r²SCAN+U, polymorph F2, in a first state, with U in = Mn 4.0 eV, cell repeated 1×1×1
Crystal: 42 atoms, lattice volume = 501.504 Å³
Mn (atom 30 and its equivalents): n₀ = 5.2068, χ₀ = -0.0513 eV⁻¹, χ = -0.0432 eV⁻¹, U = 3.664 eV
Mn (atom 31 and its equivalents): n₀ = 5.1980, χ₀ = -0.0524 eV⁻¹, χ = -0.0439 eV⁻¹, U = 3.702 eV
Mn (atom 32 and its equivalents): n₀ = 5.1826, χ₀ = -0.0488 eV⁻¹, χ = -0.0415 eV⁻¹, U = 3.582 eV
Mn (atom 33 and its equivalents): n₀ = 5.1901, χ₀ = -0.0477 eV⁻¹, χ = -0.0408 eV⁻¹, U = 3.575 eV
Mn (atom 34 and its equivalents): n₀ = 5.2007, χ₀ = -0.0490 eV⁻¹, χ = -0.0419 eV⁻¹, U = 3.442 eV
Mn (atom 35 and its equivalents): n₀ = 5.2036, χ₀ = -0.0504 eV⁻¹, χ = -0.0425 eV⁻¹, U = 3.705 eV

Our DFT code, linear response in r²SCAN+U, polymorph F2, in the lowest state of the search below, with U in = Mn 3.61 eV, cell repeated 1×1×1
Crystal: 42 atoms, lattice volume = 501.504 Å³
Mn (atom 30 and its equivalents): n₀ = 5.2124, χ₀ = -0.0538 eV⁻¹, χ = -0.0448 eV⁻¹, U = 3.724 eV
Mn (atom 31 and its equivalents): n₀ = 5.2040, χ₀ = -0.0551 eV⁻¹, χ = -0.0456 eV⁻¹, U = 3.757 eV
Mn (atom 32 and its equivalents): n₀ = 5.1883, χ₀ = -0.0513 eV⁻¹, χ = -0.0432 eV⁻¹, U = 3.636 eV
Mn (atom 33 and its equivalents): n₀ = 5.1959, χ₀ = -0.0502 eV⁻¹, χ = -0.0424 eV⁻¹, U = 3.635 eV
Mn (atom 34 and its equivalents): n₀ = 5.2065, χ₀ = -0.0514 eV⁻¹, χ = -0.0436 eV⁻¹, U = 3.500 eV
Mn (atom 35 and its equivalents): n₀ = 5.2093, χ₀ = -0.0529 eV⁻¹, χ = -0.0441 eV⁻¹, U = 3.764 eV

U by element, polymorph F2. The U used comes from the state before the last search, as the mean over that element's sites, and the last column is how far it moves when recalculated in that search's lowest state
element  U used (eV)  from             change (eV)
Mn       3.61         linear response  0.06

Occupation-matrix control in r²SCAN+U, polymorph F2, Mn with 5 electrons: 5 of 5 starts converged (the shell has 1 high-spin filling), and the lowest 5 are listed
start                        above lowest (eV an ion)  gap (eV)  moments (μB)
↑ z2 xz yz x2-y2 xy, ↓ none  0.0000                    3.26      O |m| 0.00 to 0.12 Mn |m| 4.08 to 4.15
↑ z2 xz yz xy, ↓ yz          1.8676                    2.69      Mn |m| 2.48 to 2.54
↑ z2 xz yz xy, ↓ xy          1.8695                    2.86      Mn |m| 2.47 to 2.54
↑ xz yz xy, ↓ yz xy          2.3437                    3.40      Mn |m| 0.83 to 0.86
↑ xz yz xy, ↓ xz yz          2.3450                    3.63      Mn |m| 0.81 to 0.87

Our DFT code, U-ramping in r²SCAN+U, polymorph F2 (some columns)
ramp step   1: up U = 0.0000 eV  F+E_penalty+E_count = -60673.89357333 eV  (n_scf = 22, accepted)
ramp step   2: up U = 0.2500 eV  F+E_penalty+E_count = -60673.63043786 eV  (n_scf = 11, accepted)
ramp step   3: up U = 0.5000 eV  F+E_penalty+E_count = -60673.37298314 eV  (n_scf = 11, accepted)
ramp step   4: up U = 1.0000 eV  F+E_penalty+E_count = -60672.87442985 eV  (n_scf = 12, accepted)
ramp step   5: up U = 1.5000 eV  F+E_penalty+E_count = -60672.39661873 eV  (n_scf = 12, accepted)
ramp step   6: up U = 2.2500 eV  F+E_penalty+E_count = -60671.71623361 eV  (n_scf = 12, accepted)
ramp step   7: up U = 3.0000 eV  F+E_penalty+E_count = -60671.07628574 eV  (n_scf = 12, accepted)
ramp step   8: up U = 3.6100 eV  F+E_penalty+E_count = -60670.58339587 eV  (n_scf = 11, accepted)

The routes to the ground state at that U, polymorph F2. Each is named for its start, which the run is free to leave. The fillings tried have the nominal charge's count of electrons, or one within an electron of it. Where none of them beat the state that the search began with, an element's lowest filling is that state's
route                          E (eV)        gap (eV)  moments (μB)
lowest of all                  -60670.72723  3.738     Mn -4.07,-4.13,-4.14,+4.13,+4.10,+4.12
each element's lowest filling  -60670.58339  3.258     O |m| 0.00 to 0.12 Mn +4.08,+4.14,+4.15,+4.13,+4.11,+4.13
Our code's search              -60670.72723  3.738     Mn -4.07,-4.13,-4.14,+4.13,+4.10,+4.12
U-ramping                      -60670.5834   3.258     O |m| 0.00 to 0.12 Mn +4.08,+4.14,+4.15,+4.13,+4.11,+4.13

The state that goes on, after relaxation of the cell and atoms in r²SCAN+U+D4, polymorph F2
state      atoms  volume (Å³ an atom)  space group  E (eV)        gap (eV)  moments (μB)
filling 1  42     12.078               P1           -60674.29944  3.355     O |m| 0.00 to 0.10 Mn +4.15,+4.16,+4.20,+4.21,+4.14,+4.18

The primitive cell to which the supercells and wavevectors below refer, and its spins, polymorph F2
a =   7.5694  -0.0509   0.0167  (Å; length 7.570)
b =   2.5186   8.0146  -0.0154  (Å; length 8.401)
c =   0.6736   2.2092   8.3397  (Å; length 8.654)
element  fractional position   moment (μB)
Mn       0.0876 0.5050 0.2344  +4.15
Mn       0.1202 0.3336 0.9028  +4.16
Mn       0.0740 0.6747 0.5623  +4.20
Mn       0.0843 0.0424 0.2227  +4.21
Mn       0.7664 0.6224 0.9119  +4.13
Mn       0.7191 0.5640 0.5642  +4.18

Collinear spin orders in r²SCAN+U, polymorph F2: the lowest 14 of 35, each against parallel spins in its own supercell (rows of the matrix on the primitive cell)
supercell    spins         above parallel (meV a primitive cell)  gap (eV)
100/010/001  uuuddd        -121.753                               3.92
100/020/001  uuudddddduuu  -120.819                               3.88
100/010/001  uduuud        -111.167                               3.66
100/010/002  udududdududu  -110.497                               3.80
100/011/002  udududdududu  -109.822                               3.77
101/010/002  uuuuuudddddd  -109.298                               3.72
110/020/001  uuuduudddudd  -108.361                               3.76
100/010/001  uuuudd        -105.311                               3.72
100/010/001  uddduu        -105.253                               3.76
110/020/001  uduudududdud  -103.633                               3.65
100/010/001  uduudd        -101.768                               3.76
100/010/001  uudddu        -99.461                                3.65
110/020/001  uddududuudud  -98.350                                3.75
101/011/002  udddduduuuud  -97.888                                3.78

The order that is called the lowest from here on, polymorph F2
uuuddd in 100/010/001


Our DFT code, HSE06, polymorph F2, the lowest order, run in supercell 100/020/001
Crystal: 84 atoms, lattice volume = 1014.512 Å³
Magnetization: 0.0000 μB (318.0000 up, 318.0000 down)
Absolute magnetization: 58.4033 μB (∫|ρ↑−ρ↓|, with the PAW one-centre terms)
E sigma→0 (E₀):  -121100.576076 eV

Our DFT code, HSE06, polymorph F2, a rival (uuudddddduuu in 100/020/001), run in supercell 100/020/001
Crystal: 84 atoms, lattice volume = 1014.512 Å³
Magnetization: 0.0000 μB (318.0000 up, 318.0000 down)
Absolute magnetization: 58.4981 μB (∫|ρ↑−ρ↓|, with the PAW one-centre terms)
E sigma→0 (E₀):  -121100.567745 eV

That rival above the lowest order, polymorph F2. It is the closest among the orders that fit one supercell with the lowest, kept their moments before the hybrid and differ from it in the fitted pairs' alignments. The hybrid's difference is rounded to a hundredth of a meV
functional  meV a primitive cell
r²SCAN+U    0.934
HSE06       4.170



The lowest order after its own relaxation in r²SCAN+U+D4, polymorph F2
state         atoms  volume (Å³ an atom)  space group  E (eV)        gap (eV)  moments (μB)
lowest order  42     12.056               P1           -60674.42683  3.914     Mn +4.14,+4.14,+4.18,-4.20,-4.11,-4.16



Our DFT code, the lowest of the runs with spin–orbit coupling, polymorph F2. Fully relativistic potentials give this energy a zero of its own
Magnetization: |M| = 0.0002 μB,  M = (+0.0000, -0.0002, +0.0001) μB
E sigma→0 (E₀):  -60635.317125 eV
--- Hubbard shell moments (per corrected site; Tr N in electrons; μ in μ_B) ---
  shell 0 (Mn): Tr N=5.2024  μ_S=(+3.0372, -0.4934, -3.5935)  μ_L=(+0.0004, -0.0001, -0.0005)  μ=(+3.0376, -0.4936, -3.5940)
  shell 1 (Mn): Tr N=5.2000  μ_S=(+3.0283, -0.4920, -3.5830)  μ_L=(+0.0004, +0.0000, -0.0003)  μ=(+3.0286, -0.4919, -3.5832)
  shell 2 (Mn): Tr N=5.1876  μ_S=(+3.0413, -0.4941, -3.5984)  μ_L=(+0.0004, +0.0001, -0.0003)  μ=(+3.0416, -0.4940, -3.5987)
  shell 3 (Mn): Tr N=5.1899  μ_S=(-3.0495, +0.4954, +3.6080)  μ_L=(-0.0005, +0.0001, +0.0005)  μ=(-3.0500, +0.4955, +3.6086)
  shell 4 (Mn): Tr N=5.2063  μ_S=(-3.0308, +0.4924, +3.5860)  μ_L=(-0.0004, +0.0002, +0.0003)  μ=(-3.0312, +0.4925, +3.5862)
  (the other shells' lines are left out)



Our DFT code, high-frequency dielectric tensor by linear response in HSE06, polymorph F2, and the hybrid's share of exact exchange
  4.136   -0.235   -0.023
 -0.235    3.545    0.007
 -0.023    0.007    3.372
3 / trace = 3 / 11.054 = 0.271
Our DFT code warned that the k-mesh looks too coarse for this response.

On the structure relaxed in r2SCAN+EpsX+D4, polymorph F2 (42 atoms, P1, 11.82 Å³ an atom). The gaps are between the points of a coarse k-mesh, and so are upper limits
method and order                E (eV)        gap (eV)  net moment (μB)  moments (μB)
r2SCAN+EpsX+D4, lowest order    -60661.01612  5.765     0.0              Mn +4.12,+4.13,+4.17,-4.18,-4.10,-4.14
r2SCAN+EpsX+D4, parallel spins  -60660.82565  5.285     30.0             O |m| 0.00 to 0.15 Mn +4.13,+4.14,+4.18,+4.19,+4.12,+4.16
HSE06+D4, lowest order          -60558.44288  4.403     0.0              Mn +4.07,+4.07,+4.11,-4.13,-4.05,-4.09

The lowest order's own cell after that relaxation, and its moments over 0.3 μB, polymorph F2
a =   7.5102  -0.0306   0.0052  (Å; length 7.510)
b =   2.5203   7.9919  -0.0156  (Å; length 8.380)
c =   0.6618   2.2064   8.2563  (Å; length 8.572)
element  fractional position   moment (μB)
Mn       0.0839 0.5004 0.2340  +4.12
Mn       0.1192 0.3335 0.9043  +4.13
Mn       0.0749 0.6781 0.5621  +4.17
Mn       0.0794 0.0469 0.2241  -4.18
Mn       0.7770 0.6138 0.9141  -4.10
Mn       0.7263 0.5663 0.5648  -4.14

Starting structure, polymorph F3 (state F3-1), as r²SCAN+rVV10 relaxed it
atoms  volume (Å³ an atom)
28     12.082

Our DFT code, linear response in r²SCAN+U, polymorph F3, in a first state, with U in = Mn 4.0 eV, cell repeated 2×1×1
Crystal: 56 atoms, lattice volume = 676.612 Å³
Mn (atom 20 and its equivalents): n₀ = 5.2042, χ₀ = -0.0504 eV⁻¹, χ = -0.0425 eV⁻¹, U = 3.718 eV
Mn (atom 21 and its equivalents): n₀ = 5.1944, χ₀ = -0.0507 eV⁻¹, χ = -0.0427 eV⁻¹, U = 3.655 eV
Mn (atom 22 and its equivalents): n₀ = 5.1928, χ₀ = -0.0512 eV⁻¹, χ = -0.0429 eV⁻¹, U = 3.758 eV
Mn (atom 23 and its equivalents): n₀ = 5.1923, χ₀ = -0.0494 eV⁻¹, χ = -0.0416 eV⁻¹, U = 3.797 eV

Our DFT code, linear response in r²SCAN+U, polymorph F3, in the lowest state of the search below, with U in = Mn 3.73 eV, cell repeated 2×1×1
Crystal: 56 atoms, lattice volume = 676.612 Å³
Mn (atom 20 and its equivalents): n₀ = 5.2081, χ₀ = -0.0521 eV⁻¹, χ = -0.0436 eV⁻¹, U = 3.759 eV
Mn (atom 21 and its equivalents): n₀ = 5.1985, χ₀ = -0.0525 eV⁻¹, χ = -0.0439 eV⁻¹, U = 3.693 eV
Mn (atom 22 and its equivalents): n₀ = 5.1966, χ₀ = -0.0530 eV⁻¹, χ = -0.0441 eV⁻¹, U = 3.799 eV
Mn (atom 23 and its equivalents): n₀ = 5.1960, χ₀ = -0.0511 eV⁻¹, χ = -0.0427 eV⁻¹, U = 3.838 eV

U by element, polymorph F3. The U used comes from the state before the last search, as the mean over that element's sites, and the last column is how far it moves when recalculated in that search's lowest state
element  U used (eV)  from             change (eV)
Mn       3.73         linear response  0.04

Occupation-matrix control in r²SCAN+U, polymorph F3, Mn with 5 electrons: 5 of 5 starts converged (the shell has 1 high-spin filling), and the lowest 5 are listed
start                        above lowest (eV an ion)  gap (eV)  moments (μB)
↑ z2 xz yz x2-y2 xy, ↓ none  0.0000                    3.15      O |m| 0.00 to 0.15 Mn |m| 4.06 to 4.15
↑ xz yz x2-y2 xy, ↓ yz       1.8758                    2.00      Mn |m| 2.48 to 2.53
↑ xz yz x2-y2 xy, ↓ xy       1.8784                    1.95      Mn |m| 2.49 to 2.52
↑ xz yz xy, ↓ yz xy          2.3419                    3.15      Mn |m| 0.83 to 0.85
↑ xz yz xy, ↓ xz yz          2.3495                    2.95      Mn |m| 0.84 to 0.85

Our DFT code, U-ramping in r²SCAN+U, polymorph F3 (some columns)
ramp step   1: up U = 0.0000 eV  F+E_penalty+E_count = -40449.31802869 eV  (n_scf = 24, accepted)
ramp step   2: up U = 0.2500 eV  F+E_penalty+E_count = -40449.14045639 eV  (n_scf = 11, accepted)
ramp step   3: up U = 0.5000 eV  F+E_penalty+E_count = -40448.96671438 eV  (n_scf = 11, accepted)
ramp step   4: up U = 1.0000 eV  F+E_penalty+E_count = -40448.63025971 eV  (n_scf = 12, accepted)
ramp step   5: up U = 1.5000 eV  F+E_penalty+E_count = -40448.30779200 eV  (n_scf = 12, accepted)
ramp step   6: up U = 2.2500 eV  F+E_penalty+E_count = -40447.84858594 eV  (n_scf = 12, accepted)
ramp step   7: up U = 3.0000 eV  F+E_penalty+E_count = -40447.41663526 eV  (n_scf = 12, accepted)
ramp step   8: up U = 3.7300 eV  F+E_penalty+E_count = -40447.02031955 eV  (n_scf = 12, accepted)

The routes to the ground state at that U, polymorph F3. Each is named for its start, which the run is free to leave. The fillings tried have the nominal charge's count of electrons, or one within an electron of it. Where none of them beat the state that the search began with, an element's lowest filling is that state's
route                          E (eV)        gap (eV)  moments (μB)
lowest of all                  -40447.11026  3.285     Mn -4.09,+4.14,-4.06,+4.05
each element's lowest filling  -40447.02032  3.148     O |m| 0.00 to 0.15 Mn +4.10,+4.15,+4.07,+4.06
Our code's search              -40447.11026  3.285     Mn -4.09,+4.14,-4.06,+4.05
U-ramping                      -40447.02032  3.148     O |m| 0.00 to 0.15 Mn +4.10,+4.15,+4.07,+4.06

The state that goes on, after relaxation of the cell and atoms in r²SCAN+U+D4, polymorph F3
state      atoms  volume (Å³ an atom)  space group  E (eV)        gap (eV)  moments (μB)
filling 1  28     12.259               P1           -40449.46845  3.161     O |m| 0.00 to 0.14 Mn +4.15,+4.18,+4.13,+4.12

The primitive cell to which the supercells and wavevectors below refer, and its spins, polymorph F3
a =   3.4991  -0.0150  -0.0052  (Å; length 3.499)
b =   1.5093   8.7889  -0.0023  (Å; length 8.918)
c =   1.5600   1.0860  11.1509  (Å; length 11.312)
element  fractional position   moment (μB)
Mn       0.5695 0.8251 0.0594  +4.15
Mn       0.7172 0.1811 0.0921  +4.18
Mn       0.0873 0.3037 0.5723  +4.13
Mn       0.9103 0.6390 0.5952  +4.12

Collinear spin orders in r²SCAN+U, polymorph F3: the lowest 14 of 49, each against parallel spins in its own supercell (rows of the matrix on the primitive cell)
supercell    spins         above parallel (meV a primitive cell)  gap (eV)
101/010/002  uduududd      -79.481                                3.45
102/010/003  uduududududd  -79.214                                3.42
120/030/001  uuddududdduu  -78.771                                3.38
200/010/001  udddduuu      -78.278                                3.45
100/010/001  udud          -78.133                                3.40
101/011/002  uuuudddd      -77.776                                3.43
101/011/002  uduududd      -76.324                                3.50
100/011/002  uududdud      -76.014                                3.47
200/010/001  uudddduu      -75.921                                3.50
200/010/001  uduududd      -74.547                                3.31
101/011/002  uudddduu      -73.603                                3.32
101/011/002  udddduuu      -70.569                                3.33
200/010/001  uuuudddd      -69.888                                3.35
100/010/001  uddu          -69.715                                3.37

The order that is called the lowest from here on, polymorph F3
uduududd in 101/010/002

Heisenberg fit, E = −Σ J s·s′ over pairs of unit spins within 7.0 Å, polymorph F3: 49 orders, rms energy 60.336 meV, rms miss of an order that is left out 0.964 meV
pair   distance (Å)  pairs a cell  J (meV)  error (meV)
Mn–Mn  2.99–2.99     1             -13.368  0.154
Mn–Mn  3.37–3.37     1             -7.152   0.154
Mn–Mn  3.50–3.50     4             -3.730   0.040
Mn–Mn  3.99–4.00     1             -3.462   0.209
Mn–Mn  4.53–4.53     1             -4.254   0.220
Mn–Mn  4.67–4.67     1             -3.574   0.217
Mn–Mn  5.59–5.61     2             -2.155   0.146
Mn–Mn  5.65–5.65     1             -0.415   0.152
Mn–Mn  5.74–5.74     1             -1.224   0.144
Mn–Mn  5.86–5.86     1             0.017    0.145
Mn–Mn  6.01–6.03     2             -0.554   0.100
Mn–Mn  6.14–6.14     1             -0.351   0.147
Mn–Mn  6.31–6.32     2             -0.101   0.104
Mn–Mn  6.45–6.45     1             -0.292   0.180
Mn–Mn  6.47–6.47     1             -0.043   0.138
Mn–Mn  6.50–6.50     1             -0.365   0.154
Mn–Mn  6.57–6.57     1             -0.026   0.135
Mn–Mn  6.71–6.72     2             0.266    0.114
Mn–Mn  6.78–6.79     2             -0.007   0.098
Mn–Mn  6.85–6.85     1             0.338    0.162
Mn–Mn  7.00–7.00     4             -0.067   0.056




Classical Monte Carlo on the fitted couplings, without anisotropy, polymorph F3. The order parameter m is the root of the spins' share in their strongest wavevector, and the other columns are the largest cell's. χ is from the net moment's mean square with nothing subtracted, so in a cell with a net moment it grows with the cell
T (K)  m, 320 spins  m, 1344 spins  m, 3840 spins  C (k_B a spin)  χ (μB/T a spin)  net moment / saturation  wavevector
3.13   0.896         0.906          0.783          1.10            0.0239           0.002                    0.3 0.125 0
4.15   0.863         0.873          0.780          1.15            0.0226           0.002                    0.3 0.125 0
5.13   0.823         0.838          0.731          1.20            0.0203           0.002                    0.3 0.125 0
6.81   0.745         0.767          0.672          1.39            0.0208           0.003                    0.3 0.125 0
9.04   0.581         0.628          0.486          1.50            0.0236           0.004                    0.3 0.125 0
11.2   0.384         0.286          0.192          1.29            0.0222           0.004                    0.25 0.125 0
14.8   0.276         0.160          0.103          0.75            0.0219           0.004                    0.3 0.125 0.167
19.7   0.247         0.134          0.085          0.83            0.0235           0.005                    0.35 0.125 0.167
24.4   0.233         0.126          0.079          0.55            0.023            0.006                    0.2 0.125 0

Peaks in that Monte Carlo, polymorph F3
spins  peak of m's variance (K)  maximum of smoothed C (K)  its height (k_B a spin)
320    10.18                     8.43                       1.47
1344   10.9                      9.71                       1.52
3840   9.81                      8.43                       1.42
peak of m's variance for 8 sets of couplings drawn from the fit's errors, each cooled through half as many temperatures, 320 spins (K): 9.19, 8.13, 8.24, 12.23, 7.95, 8.38, 10.85, 11.88
their standard deviation (K): 1.78
m at the lowest temperature (2 K), from the smallest cell to the largest: 0.935, 0.942, 0.820
the largest cell's strongest wavevector at the 22 temperatures below the peak: 0.3 0.125 0 at 21; 0.25 0.125 0 at 1
its highest m there: 0.820

The lowest order after its own relaxation in r²SCAN+U+D4, polymorph F3. A supercell has its own k-mesh, so this energy doesn't compare with the primitive cell's
state         atoms  volume (Å³ an atom)  space group  E (eV)        gap (eV)  moments (μB)
lowest order  56     12.242               P1           -80899.10659  3.462     Mn +4.14,-4.16,+4.13,+4.12,-4.14,+4.16,-4.13,-4.12



Our DFT code, the lowest of the runs with spin–orbit coupling, polymorph F3. Fully relativistic potentials give this energy a zero of its own
Magnetization: |M| = 0.0000 μB,  M = (+0.0000, +0.0000, -0.0000) μB
E sigma→0 (E₀):  -80847.036496 eV
--- Hubbard shell moments (per corrected site; Tr N in electrons; μ in μ_B) ---
  shell 0 (Mn): Tr N=5.2080  μ_S=(+0.7256, +0.1783, +4.6580)  μ_L=(+0.0001, +0.0000, +0.0006)  μ=(+0.7256, +0.1783, +4.6586)
  shell 1 (Mn): Tr N=5.1938  μ_S=(-0.7285, -0.1791, -4.6773)  μ_L=(-0.0001, -0.0000, -0.0007)  μ=(-0.7286, -0.1791, -4.6780)
  shell 2 (Mn): Tr N=5.1942  μ_S=(+0.7268, +0.1786, +4.6659)  μ_L=(+0.0001, -0.0001, +0.0005)  μ=(+0.7269, +0.1786, +4.6664)
  shell 3 (Mn): Tr N=5.1898  μ_S=(+0.7278, +0.1789, +4.6726)  μ_L=(+0.0001, -0.0000, +0.0004)  μ=(+0.7279, +0.1788, +4.6730)
  shell 4 (Mn): Tr N=5.2080  μ_S=(-0.7256, -0.1783, -4.6580)  μ_L=(-0.0001, -0.0000, -0.0006)  μ=(-0.7256, -0.1783, -4.6586)
  (the other shells' lines are left out)



Our DFT code, high-frequency dielectric tensor by linear response in HSE06, polymorph F3, and the hybrid's share of exact exchange
  3.293    0.011   -0.046
  0.011    3.921    0.285
 -0.046    0.285    3.594
3 / trace = 3 / 10.808 = 0.278
Our DFT code warned that the k-mesh looks too coarse for this response.

On the structure relaxed in r2SCAN+EpsX+D4, polymorph F3 (56 atoms, P1, 11.98 Å³ an atom). The gaps are between the points of a coarse k-mesh, and so are upper limits
method and order                E (eV)        gap (eV)  net moment (μB)  moments (μB)
r2SCAN+EpsX+D4, lowest order    -80880.78677  5.296     0.0              Mn +4.13,-4.14,+4.11,+4.10,-4.13,+4.14,-4.11,-4.10
r2SCAN+EpsX+D4, parallel spins  -80880.54714  5.098     40.0             O |m| 0.00 to 0.18 Mn +4.14,+4.15,+4.12,+4.11,+4.14,+4.15,+4.12,+4.11
HSE06+D4, lowest order          -80744.6453   3.922     0.0              Mn +4.07,-4.09,+4.05,+4.05,-4.07,+4.09,-4.05,-4.05

The lowest order's own cell after that relaxation, and its moments over 0.3 μB, polymorph F3
a =   6.9418   0.0076   0.0020  (Å; length 6.942)
b =  -1.5442  -8.7169   0.0049  (Å; length 8.853)
c =   1.8978  -1.0739 -11.0878  (Å; length 11.300)
element  fractional position   moment (μB)
Mn       0.3188 0.1715 0.9399  +4.13
Mn       0.4048 0.8207 0.9100  -4.14
Mn       0.3300 0.6925 0.4269  +4.11
Mn       0.7535 0.3640 0.4052  +4.10
Mn       0.8188 0.1715 0.9399  -4.13
Mn       0.9048 0.8207 0.9100  +4.14
Mn       0.8300 0.6925 0.4269  -4.11
Mn       0.2535 0.3640 0.4052  -4.10

Starting structure, polymorph S3, as r²SCAN+rVV10 relaxed it
atoms  volume (Å³ an atom)
28     12.365

Our DFT code, linear response in r²SCAN+U, polymorph S3, in a first state, with U in = Mn 4.0 eV, cell repeated 2×1×1
Crystal: 56 atoms, lattice volume = 692.440 Å³
Mn (atom 20 and its equivalents): n₀ = 5.1914, χ₀ = -0.0480 eV⁻¹, χ = -0.0409 eV⁻¹, U = 3.617 eV
Mn (atom 21 and its equivalents): n₀ = 5.1919, χ₀ = -0.0536 eV⁻¹, χ = -0.0443 eV⁻¹, U = 3.885 eV
Mn (atom 22 and its equivalents): n₀ = 5.1919, χ₀ = -0.0536 eV⁻¹, χ = -0.0444 eV⁻¹, U = 3.886 eV
Mn (atom 23 and its equivalents): n₀ = 5.1913, χ₀ = -0.0480 eV⁻¹, χ = -0.0409 eV⁻¹, U = 3.617 eV

Our DFT code, linear response in r²SCAN+U, polymorph S3, in the lowest state of the search below, with U in = Mn 3.75 eV, cell repeated 2×1×1
Crystal: 56 atoms, lattice volume = 692.440 Å³
Mn (atom 20 and its equivalents): n₀ = 5.1949, χ₀ = -0.0495 eV⁻¹, χ = -0.0419 eV⁻¹, U = 3.656 eV
Mn (atom 21 and its equivalents): n₀ = 5.1954, χ₀ = -0.0553 eV⁻¹, χ = -0.0454 eV⁻¹, U = 3.919 eV
Mn (atom 22 and its equivalents): n₀ = 5.1954, χ₀ = -0.0553 eV⁻¹, χ = -0.0455 eV⁻¹, U = 3.920 eV
Mn (atom 23 and its equivalents): n₀ = 5.1948, χ₀ = -0.0495 eV⁻¹, χ = -0.0419 eV⁻¹, U = 3.656 eV

U by element, polymorph S3. The U used comes from the state before the last search, as the mean over that element's sites, and the last column is how far it moves when recalculated in that search's lowest state
element  U used (eV)  from             change (eV)
Mn       3.75         linear response  0.04

Occupation-matrix control in r²SCAN+U, polymorph S3, Mn with 5 electrons: 5 of 5 starts converged (the shell has 1 high-spin filling), and the lowest 5 are listed
start                        above lowest (eV an ion)  gap (eV)  moments (μB)
↑ z2 xz yz x2-y2 xy, ↓ none  0.0000                    2.92      O |m| 0.01 to 0.14 Mn |m| 4.01 to 4.09
↑ xz yz x2-y2 xy, ↓ xz       1.8395                    1.54      Mn |m| 2.49 to 2.52
↑ xz yz x2-y2 xy, ↓ yz       1.8412                    1.94      Mn |m| 2.46 to 2.51
↑ xz yz xy, ↓ yz xy          2.3373                    3.04      Mn |m| 0.83 to 0.83
↑ xz yz xy, ↓ xz yz          2.3417                    2.96      Mn |m| 0.83 to 0.83

Our DFT code, U-ramping in r²SCAN+U, polymorph S3 (some columns)
ramp step   1: up U = 0.0000 eV  F+E_penalty+E_count = -40449.40693364 eV  (n_scf = 24, accepted)
ramp step   2: up U = 0.2500 eV  F+E_penalty+E_count = -40449.22838355 eV  (n_scf = 11, accepted)
ramp step   3: up U = 0.5000 eV  F+E_penalty+E_count = -40449.05367700 eV  (n_scf = 11, accepted)
ramp step   4: up U = 1.0000 eV  F+E_penalty+E_count = -40448.71533616 eV  (n_scf = 12, accepted)
ramp step   5: up U = 1.5000 eV  F+E_penalty+E_count = -40448.39104252 eV  (n_scf = 12, accepted)
ramp step   6: up U = 2.2500 eV  F+E_penalty+E_count = -40447.92921294 eV  (n_scf = 12, accepted)
ramp step   7: up U = 3.0000 eV  F+E_penalty+E_count = -40447.49477457 eV  (n_scf = 12, accepted)
ramp step   8: up U = 3.7500 eV  F+E_penalty+E_count = -40447.08555951 eV  (n_scf = 12, accepted)

The routes to the ground state at that U, polymorph S3. Each is named for its start, which the run is free to leave. The fillings tried have the nominal charge's count of electrons, or one within an electron of it. Where none of them beat the state that the search began with, an element's lowest filling is that state's
route                          E (eV)        gap (eV)  moments (μB)
lowest of all                  -40447.17866  3.455     Mn -4.08,+4.00,-4.00,+4.08
each element's lowest filling  -40447.08556  2.917     O |m| 0.01 to 0.14 Mn +4.09,+4.01,+4.01,+4.09
Our code's search              -40447.17866  3.455     Mn -4.08,+4.00,-4.00,+4.08
U-ramping                      -40447.08556  2.914     O |m| 0.01 to 0.14 Mn +4.09,+4.01,+4.01,+4.09

The state that goes on, after relaxation of the cell and atoms in r²SCAN+U+D4, polymorph S3
state      atoms  volume (Å³ an atom)  space group  E (eV)        gap (eV)  moments (μB)
filling 1  28     12.494               P2           -40449.49843  3.046     O |m| 0.01 to 0.14 Mn +4.15,+4.08,+4.08,+4.15

The primitive cell to which the supercells and wavevectors below refer, and its spins, polymorph S3
a =   3.5944  -0.0008   0.0003  (Å; length 3.594)
b =  -0.0008   7.5883  -0.0022  (Å; length 7.588)
c =   0.0004   3.4537  12.8250  (Å; length 13.282)
element  fractional position   moment (μB)
Mn       0.1840 0.8786 0.6202  +4.14
Mn       0.7240 0.2472 0.9527  +4.08
Mn       0.7242 0.8961 0.1253  +4.08
Mn       0.1843 0.2648 0.4578  +4.15

Collinear spin orders in r²SCAN+U, polymorph S3: the lowest 14 of 32, each against parallel spins in its own supercell (rows of the matrix on the primitive cell)
supercell    spins     above parallel (meV a primitive cell)  gap (eV)
100/010/001  udud      -81.798                                3.56
100/010/001  uudd      -80.270                                3.55
100/020/001  udduduud  -75.333                                3.47
100/011/002  uududdud  -74.612                                3.46
100/020/001  uuuudddd  -73.892                                3.48
200/010/001  uudddduu  -64.263                                3.43
200/010/001  ududdudu  -64.093                                3.42
101/011/002  uudddduu  -60.771                                3.53
101/011/002  ududdudu  -60.578                                3.51
101/010/002  uuuudddd  -59.627                                3.40
200/010/001  uududdud  -59.533                                3.40
101/010/002  udduduud  -59.440                                3.41
110/020/001  uuuudddd  -57.652                                3.33
110/020/001  udduduud  -57.444                                3.33
